# Phonons of S3 in DFT: CuBPbBr7

Calculated with VASP (r²SCAN+rVV10) and phonopy.

## The displacements

| Run | Atom | Displacement (Å) | Energy above the undisplaced cell (meV) | Restoring force over displacement (eV/Å²) | Electronic steps |
| --- | --- | --- | --- | --- | --- |
| 1 | B 1 | 0.0068 0.0188 0.0000 | 2.55 | 12.781 | 22 |
| 2 | B 1 | −0.0043 −0.0047 0.0190 | 2.24 | 11.882 | 20 |
| 3 | B 1 | 0.0200 0.0000 0.0000 | 2.76 | 13.397 | 20 |
| 4 | Cu 5 | 0.0068 0.0188 0.0000 | 1.11 | 6.138 | 20 |
| 5 | Cu 5 | −0.0043 −0.0047 0.0190 | 1.60 | 9.253 | 22 |
| 6 | Cu 5 | 0.0200 0.0000 0.0000 | 1.85 | 9.243 | 20 |
| 7 | Br 9 | 0.0068 0.0188 0.0000 | 0.75 | 4.051 | 22 |
| 8 | Br 9 | −0.0043 −0.0047 0.0190 | 1.16 | 6.086 | 22 |
| 9 | Br 9 | 0.0200 0.0000 0.0000 | 1.17 | 5.359 | 20 |
| 10 | Br 11 | 0.0068 0.0188 0.0000 | 0.92 | 4.071 | 20 |
| 11 | Br 11 | −0.0043 −0.0047 0.0190 | 1.25 | 6.366 | 20 |
| 12 | Br 11 | 0.0200 0.0000 0.0000 | 2.29 | 10.847 | 23 |
| 13 | Br 13 | 0.0068 0.0188 0.0000 | 0.68 | 3.179 | 20 |
| 14 | Br 13 | −0.0043 −0.0047 0.0190 | 1.83 | 8.775 | 20 |
| 15 | Br 13 | 0.0200 0.0000 0.0000 | 0.65 | 3.002 | 20 |
| 16 | Br 21 | 0.0068 0.0188 0.0000 | 2.26 | 11.077 | 22 |
| 17 | Br 21 | −0.0043 −0.0047 0.0190 | 0.77 | 3.206 | 20 |
| 18 | Br 21 | 0.0200 0.0000 0.0000 | 0.80 | 4.525 | 20 |
| 19 | Br 25 | 0.0068 0.0188 0.0000 | 1.11 | 4.675 | 22 |
| 20 | Br 25 | −0.0043 −0.0047 0.0190 | 0.77 | 4.656 | 22 |
| 21 | Br 25 | 0.0200 0.0000 0.0000 | 1.12 | 6.176 | 20 |
| 22 | Br 29 | 0.0068 0.0188 0.0000 | 0.47 | 3.047 | 20 |
| 23 | Br 29 | −0.0043 −0.0047 0.0190 | 0.86 | 4.043 | 20 |
| 24 | Br 29 | 0.0200 0.0000 0.0000 | 0.77 | 3.826 | 20 |
| 25 | Br 33 | 0.0068 0.0188 0.0000 | 0.82 | 3.611 | 20 |
| 26 | Br 33 | −0.0043 −0.0047 0.0190 | 1.50 | 6.888 | 20 |
| 27 | Br 33 | 0.0200 0.0000 0.0000 | 1.40 | 7.369 | 20 |
| 28 | Pb 37 | 0.0068 0.0188 0.0000 | 0.40 | 2.890 | 20 |
| 29 | Pb 37 | −0.0043 −0.0047 0.0190 | 0.91 | 3.365 | 22 |
| 30 | Pb 37 | 0.0200 0.0000 0.0000 | 0.52 | 2.589 | 20 |
| 31 | B 1 | −0.0068 −0.0188 −0.0000 | 2.37 | 11.775 | 20 |
| 32 | B 1 | 0.0043 0.0047 −0.0190 | 2.58 | 12.197 | 20 |
| 33 | B 1 | −0.0200 −0.0000 −0.0000 | 2.74 | 14.064 | 20 |
| 34 | Cu 5 | −0.0068 −0.0188 −0.0000 | 1.37 | 5.988 | 22 |
| 35 | Cu 5 | 0.0043 0.0047 −0.0190 | 2.09 | 9.191 | 20 |
| 36 | Cu 5 | −0.0200 −0.0000 −0.0000 | 1.91 | 9.303 | 20 |
| 37 | Br 9 | −0.0068 −0.0188 −0.0000 | 0.86 | 3.965 | 20 |
| 38 | Br 9 | 0.0043 0.0047 −0.0190 | 1.30 | 6.267 | 20 |
| 39 | Br 9 | −0.0200 −0.0000 −0.0000 | 1.00 | 5.473 | 20 |
| 40 | Br 11 | −0.0068 −0.0188 −0.0000 | 0.71 | 4.036 | 20 |
| 41 | Br 11 | 0.0043 0.0047 −0.0190 | 1.24 | 6.114 | 22 |
| 42 | Br 11 | −0.0200 −0.0000 −0.0000 | 2.23 | 11.742 | 20 |
| 43 | Br 13 | −0.0068 −0.0188 −0.0000 | 0.59 | 3.150 | 20 |
| 44 | Br 13 | 0.0043 0.0047 −0.0190 | 1.58 | 8.246 | 20 |
| 45 | Br 13 | −0.0200 −0.0000 −0.0000 | 0.57 | 3.055 | 20 |
| 46 | Br 21 | −0.0068 −0.0188 −0.0000 | 2.38 | 12.121 | 20 |
| 47 | Br 21 | 0.0043 0.0047 −0.0190 | 0.56 | 3.410 | 20 |
| 48 | Br 21 | −0.0200 −0.0000 −0.0000 | 1.04 | 4.630 | 20 |
| 49 | Br 25 | −0.0068 −0.0188 −0.0000 | 0.79 | 4.821 | 23 |
| 50 | Br 25 | 0.0043 0.0047 −0.0190 | 1.08 | 4.616 | 20 |
| 51 | Br 25 | −0.0200 −0.0000 −0.0000 | 1.42 | 6.491 | 20 |
| 52 | Br 29 | −0.0068 −0.0188 −0.0000 | 0.78 | 3.184 | 22 |
| 53 | Br 29 | 0.0043 0.0047 −0.0190 | 0.80 | 4.192 | 20 |
| 54 | Br 29 | −0.0200 −0.0000 −0.0000 | 0.78 | 3.890 | 22 |
| 55 | Br 33 | −0.0068 −0.0188 −0.0000 | 0.62 | 3.549 | 20 |
| 56 | Br 33 | 0.0043 0.0047 −0.0190 | 1.24 | 6.768 | 20 |
| 57 | Br 33 | −0.0200 −0.0000 −0.0000 | 1.48 | 7.040 | 23 |
| 58 | Pb 37 | −0.0068 −0.0188 −0.0000 | 0.77 | 2.939 | 22 |
| 59 | Pb 37 | 0.0043 0.0047 −0.0190 | 0.41 | 3.247 | 20 |
| 60 | Pb 37 | −0.0200 −0.0000 −0.0000 | 0.52 | 2.538 | 20 |

## The run that the report quotes

```
DAV:  14    -0.685006406802E+03   -0.61743E-02   -0.16227E-02 10224   0.541E-01    0.287E-01
DAV:  15    -0.685007989956E+03   -0.15832E-02   -0.56001E-03 10072   0.319E-01    0.110E-01
DAV:  16    -0.685008164350E+03   -0.17439E-03   -0.67351E-04  9816   0.177E-01    0.576E-02
DAV:  17    -0.685008253648E+03   -0.89299E-04   -0.37179E-04  9960   0.711E-02    0.477E-02
DAV:  18    -0.685008299277E+03   -0.45629E-04   -0.13107E-04  8088   0.130E-01    0.220E-02
DAV:  19    -0.685008314109E+03   -0.14832E-04   -0.79322E-05  9320   0.272E-02    0.155E-02
DAV:  20    -0.685008314838E+03   -0.72898E-06   -0.35719E-06  5664   0.168E-02
   1 F= -.68500831E+03 E0= -.68500831E+03  d E =-.171568E-54  mag=     4.0000
```

```
  FREE ENERGIE OF THE ION-ELECTRON SYSTEM (eV)
  ---------------------------------------------------
  free  energy   TOTEN  =      -685.00831484 eV

  energy  without entropy=     -685.00831484  energy(sigma->0) =     -685.00831484
 POSITION                                       TOTAL-FORCE (eV/Angst)
 -----------------------------------------------------------------------------------
     12.86758      4.10724      2.29462         0.278775      0.001753     -0.012936
      6.47138      4.09592      2.29231        -0.007928      0.001167      0.006287
      0.98840      2.58912      7.53303         0.005423     -0.000053     -0.006190
      7.40461      2.60047      7.53535         0.001419      0.000239     -0.009743
      2.63457     -0.65701      3.32691        -0.000700      0.010653      0.015961
      9.05078     -0.64566      3.32924         0.005530      0.000433      0.012825
     11.24141      7.35341      6.50074        -0.000448     -0.006969     -0.014729
      4.82521      7.34205      6.49842        -0.001196     -0.007047     -0.015797
      1.24320      2.77060      3.29011        -0.055809      0.036764     -0.026588
      7.65940      2.78195      3.29243        -0.001877      0.002348      0.005585
      2.83858      2.52627      6.77269        -0.004582     -0.003662     -0.002008
      9.25479      2.53763      6.77501        -0.003727     -0.004316     -0.002792
     12.79594      3.48918      0.34365        -0.032081     -0.002649     -0.007472
      6.37973      3.47783      0.34133        -0.000076     -0.001736     -0.005218
      1.08005      3.20721      9.48400         0.001260      0.001747      0.004279
      7.49626      3.21856      9.48633         0.001819      0.002733      0.007352
     11.03740      4.17012      3.05497        -0.137771      0.014186      0.060339
      4.62120      4.15877      3.05265         0.006479      0.003368      0.001286
     12.63279      3.92579      6.53754         0.003666     -0.002384     -0.004078
      6.21658      3.91444      6.53522         0.006058     -0.005304     -0.003545
     13.73269      5.94565      2.39486        -0.043214     -0.039854     -0.007892
      7.31648      5.93430      2.39254         0.007169     -0.002072     -0.003765
      0.14330      0.75074      7.43279        -0.007617      0.002102      0.004672
      6.55950      0.76209      7.43512        -0.005646      0.001974      0.005076
      4.61382      0.51938      2.66578         0.008241     -0.011417      0.008095
     11.03002      0.53073      2.66810         0.008692     -0.004640      0.007656
      9.26217      6.17701      7.16188        -0.008134      0.011839     -0.009215
      2.84596      6.16566      7.15956        -0.007216      0.010318     -0.007780
      2.55441     -2.08338      8.71412         0.001744      0.005963     -0.001064
      8.97062     -2.07202      8.71645        -0.000576      0.008552      0.001594
     11.32157      8.77977      1.11353        -0.000776     -0.002463     -0.002056
      4.90537      8.76842      1.11121        -0.000194     -0.009559     -0.001546
     10.32939      7.62339      4.27450         0.000817     -0.007727     -0.007949
      3.91318      7.61204      4.27218         0.002194     -0.007714     -0.007526
      3.54660     -0.92700      5.55315        -0.002447      0.006505      0.007721
      9.96280     -0.91564      5.55547        -0.002733      0.007355      0.008946
      3.23476      2.20699      0.86172        -0.008780      0.013871     -0.000437
      9.65096      2.21834      0.86404        -0.007584     -0.006221     -0.022707
     10.64123      4.48940      8.96593         0.004394     -0.010541      0.015116
      4.22502      4.47805      8.96361        -0.002568     -0.007543      0.010243
 -----------------------------------------------------------------------------------
    total drift:                                0.000019      0.000078     -0.000001
```

## Frequencies at the wave vectors that the supercell holds, in THz

(0.500, 0.500, 0.000): 0.60 0.69 0.86 0.96 1.04 1.13 1.18 1.32 1.34 1.40 1.47 1.48 1.51 1.52 1.62 1.74 1.75 1.85 1.94 1.96 2.04 2.14 2.22 2.34 2.43 2.52 2.72 2.83 3.14 3.20 3.37 3.39 3.52 3.52 3.73 3.81 3.87 3.91 4.75 4.79 4.87 4.88 5.03 5.06 5.07 5.09 5.16 5.22 6.52 6.55 7.14 7.16 7.59 7.62 16.39 16.53 16.92 17.17 18.38 18.50

Further known sources of error: the phonons' missing dipole–dipole term.
